# Phonons of TlAgAs4O12 in DFT: TlAgAs3AuO9

Calculated with VASP (r²SCAN+rVV10) and phonopy.

## The displacements

| Run | Atom | Displacement (Å) | Energy above the undisplaced cell (meV) | Restoring force over displacement (eV/Å²) | Electronic steps |
| --- | --- | --- | --- | --- | --- |
| 1 | O 1 | 0.0200 0.0000 0.0000 | 3.26 | 15.964 | 12 |
| 2 | O 1 | 0.0000 0.0000 0.0200 | 3.55 | 16.874 | 12 |
| 3 | O 13 | 0.0200 0.0000 0.0000 | 4.18 | 20.046 | 11 |
| 4 | O 13 | 0.0000 0.0000 0.0200 | 3.79 | 18.628 | 12 |
| 5 | As 49 | 0.0140 0.0000 0.0143 | 6.77 | 33.366 | 13 |
| 6 | Ag 65 | 0.0140 0.0000 0.0143 | 0.84 | 4.132 | 13 |
| 7 | Tl 69 | 0.0140 0.0000 0.0143 | 2.38 | 11.715 | 13 |
| 8 | O 1 | −0.0200 0.0000 0.0000 | 3.27 | 15.425 | 12 |
| 9 | O 1 | 0.0000 0.0000 −0.0200 | 3.36 | 17.444 | 13 |
| 10 | O 13 | −0.0200 0.0000 0.0000 | 4.27 | 20.886 | 12 |
| 11 | O 13 | 0.0000 0.0000 −0.0200 | 3.84 | 18.166 | 12 |
| 12 | As 49 | −0.0140 0.0000 −0.0143 | 6.79 | 33.109 | 13 |
| 13 | Ag 65 | −0.0140 0.0000 −0.0143 | 0.84 | 4.134 | 12 |
| 14 | Tl 69 | −0.0140 0.0000 −0.0143 | 2.38 | 11.716 | 12 |

## The run that the report quotes

```
DAV:   7    -0.878761640398E+03   -0.64296E-03   -0.66835E-03 19416   0.310E-01    0.316E-02
DAV:   8    -0.878761757789E+03   -0.11739E-03   -0.11583E-03 17184   0.175E-01    0.232E-02
DAV:   9    -0.878761762133E+03   -0.43437E-05   -0.15524E-04 13040   0.145E-01    0.131E-02
DAV:  10    -0.878761777496E+03   -0.15362E-04   -0.13279E-04 15488   0.805E-02    0.566E-03
DAV:  11    -0.878761788280E+03   -0.10785E-04   -0.11358E-04 13520   0.366E-02    0.458E-03
DAV:  12    -0.878761789613E+03   -0.13321E-05   -0.28116E-05  8872   0.392E-02    0.320E-03
DAV:  13    -0.878761789169E+03    0.44334E-06   -0.35313E-06  8704   0.237E-02
   1 F= -.87876179E+03 E0= -.87875522E+03  d E =-.131376E-01
```

```
  FREE ENERGIE OF THE ION-ELECTRON SYSTEM (eV)
  ---------------------------------------------------
  free  energy   TOTEN  =      -878.76178917 eV

  energy  without entropy=     -878.74865153  energy(sigma->0) =     -878.75522035
 POSITION                                       TOTAL-FORCE (eV/Angst)
 -----------------------------------------------------------------------------------
     -1.51770      2.62874      3.63681        -0.027312     -0.020549     -0.057480
      3.34725      2.62874      3.63681         0.023257      0.001011     -0.008425
     -3.95018      6.84191      3.63681         0.000067     -0.014817     -0.009337
      0.91477      6.84191      3.63681         0.008346      0.017513     -0.005870
      0.91477      1.58444      3.63681        -0.053325      0.025870     -0.073072
      5.77973      1.58444      3.63681         0.009074      0.004116     -0.009085
     -1.51770      5.79761      3.63681        -0.003801     -0.004380     -0.015751
      3.34725      5.79761      3.63681         0.005571      0.008311     -0.008160
      3.03541      0.00000      3.63681         0.013123     -0.015392     -0.002829
      7.90036      0.00000      3.63681        -0.005359      0.016688     -0.022057
      0.60293      4.21317      3.63681        -0.073763     -0.008141     -0.100015
      5.46788      4.21317      3.63681         0.004878     -0.003240     -0.002900
      1.51433      2.62289      1.58638        -0.067176      0.016910     -0.029986
      6.37928      2.62289      1.58638         0.027286     -0.003077     -0.008529
     -0.91815      6.83606      1.58638         0.011439     -0.020301     -0.004815
      3.94680      6.83606      1.58638        -0.003350      0.007542     -0.005423
      1.83630      0.00000      1.58638         0.003668     -0.016064     -0.012003
      6.70126      0.00000      1.58638         0.010554      0.017867     -0.006724
     -0.59618      4.21317      1.58638        -0.098902      0.067533     -0.139397
      4.26878      4.21317      1.58638         0.003647     -0.000190     -0.002533
     -0.91815      1.59028      1.58638        -0.088763     -0.095278     -0.134405
      3.94680      1.59028      1.58638         0.009044     -0.000236     -0.006151
     -3.35063      5.80346      1.58638         0.003521     -0.006675     -0.005020
      1.51433      5.80346      1.58638        -0.008983     -0.001831     -0.016188
      3.35063      2.62289      8.40849         0.000585      0.001963      0.002335
     -1.51433      2.62289      8.40849        -0.001972      0.002963      0.008236
      0.91815      6.83606      8.40849        -0.001291      0.002700      0.003899
     -3.94680      6.83606      8.40849        -0.001097     -0.000886      0.000438
      0.91815      1.59028      8.40849        -0.004658     -0.001709      0.005973
      5.78310      1.59028      8.40849         0.001089     -0.001695      0.001258
     -1.51433      5.80346      8.40849        -0.000434     -0.002753      0.003184
      3.35063      5.80346      8.40849        -0.001435     -0.001790      0.002794
      3.02865      0.00000      8.40849         0.003489     -0.000179      0.004250
      7.89361      0.00000      8.40849         0.002146      0.000903      0.003916
      0.59618      4.21317      8.40849         0.000662      0.000249      0.005054
      5.46113      4.21317      8.40849         0.001913     -0.001070      0.001263
      1.51770      2.62874      6.35806        -0.000907     -0.003378      0.012873
      6.38266      2.62874      6.35806         0.001745     -0.000761     -0.000167
     -0.91477      6.84191      6.35806        -0.001220     -0.003958      0.004438
      3.95018      6.84191      6.35806        -0.001255      0.000231      0.001516
      1.82955      0.00000      6.35806         0.007958     -0.003846      0.011244
      6.69450      0.00000      6.35806         0.002427      0.001000      0.003121
     -0.60293      4.21317      6.35806        -0.002289     -0.000515      0.005400
      4.26203      4.21317      6.35806         0.003303      0.000623      0.003120
     -0.91477      1.58444      6.35806        -0.010316      0.005321      0.009346
      3.95018      1.58444      6.35806         0.002439      0.002637      0.003835
     -3.34725      5.79761      6.35806        -0.001372      0.000809      0.002972
      1.51770      5.79761      6.35806        -0.000997      0.005396      0.007516
     -0.01395      2.80878      2.53606         0.539428      0.008810      0.402661
      4.86495      2.80878      2.55039        -0.033760     -0.002039      0.024170
     -2.43248      7.02196      2.55039        -0.017857      0.020505      0.016120
      2.43248      7.02196      2.55039        -0.005175     -0.018849      0.020661
      2.43248      1.40439      2.55039        -0.115617      0.046373      0.060434
      7.29743      1.40439      2.55039        -0.127815     -0.058136      0.071934
      0.00000      5.61757      2.55039         0.074627      0.004076      0.117668
      4.86495      5.61757      2.55039         0.001351      0.006266      0.014655
     -0.00000      2.80878      7.44448         0.007767     -0.005080     -0.018878
      4.86495      2.80878      7.44448        -0.007131      0.001607     -0.005476
     -2.43248      7.02196      7.44448        -0.001530      0.008309     -0.008485
      2.43248      7.02196      7.44448        -0.002196     -0.004235     -0.007900
      2.43248      1.40439      7.44448        -0.005029     -0.000811     -0.012547
      7.29743      1.40439      7.44448         0.005274     -0.002047     -0.009758
      0.00000      5.61757      7.44448         0.000808      0.002769     -0.011335
      4.86495      5.61757      7.44448         0.000805     -0.000047     -0.005587
      0.00000      0.00000      0.00000         0.010303     -0.012585     -0.011226
      4.86495      0.00000      0.00000        -0.002578      0.000654     -0.002227
     -2.43248      4.21317      0.00000        -0.013729      0.006725     -0.014792
      2.43248      4.21317      0.00000         0.001314     -0.004567      0.002921
      0.00000      0.00000      4.99743         0.029283      0.031750     -0.023756
      4.86495      0.00000      4.99743        -0.006806     -0.002887     -0.002805
     -2.43248      4.21317      4.99743        -0.000254      0.013405      0.012170
      2.43248      4.21317      4.99743        -0.032746     -0.015410     -0.030280
 -----------------------------------------------------------------------------------
    total drift:                                0.005582      0.004699     -0.006440
```

## Frequencies at the wave vectors that the supercell holds, in THz

(0.000, 0.500, 0.000): 1.80 2.13 2.67 2.73 2.74 3.14 3.16 3.22 4.20 4.54 4.62 5.33 7.67 7.70 7.90 7.90 8.12 8.19 9.01 9.29 9.31 9.40 9.59 10.12 10.23 10.35 12.10 12.30 12.83 13.18 13.78 14.01 16.16 16.54 16.58 17.24 17.25 17.73 17.96 18.09 18.16 18.36 18.60 18.77 20.55 21.18 21.45 21.46 21.58 21.66 21.82 21.84 22.26 22.38
